# Self-consistent phonons for LiAg3O2: LiAgH2O2

Its self-consistent runs, the preliminary ones and those for corrections included. Energies and band edges depend on the cutoff and k-points, and different programs and functionals share no zero. A gap that is reported also takes in k-points off these meshes
| Program | Functional | Cutoff (eV) | Cell | Å³/atom | k-points | Energy (eV) | Band edges on its mesh (eV) | Pressure (GPa) | Largest force (eV/Å) |
| --- | --- | --- | --- | --- | --- | --- | --- | --- | --- |
| Our DFT code | r2scan+rvv10 | 500 | Li2Ag6O4 | 13.735 | 17 | −48293.91633 | 11.2966 12.3167 | −0.134 | 0.0098 |
| Our DFT code | r2scan+rvv10 | 500 | Li2Ag6O4 | 13.713 | 17 | −48293.91651 | 11.3263 12.3455 | −0.005 | 0.0048 |
| Our DFT code | r2scan+rvv10 | 500 | Li2Ag6O4 | 13.713 | 48 | −48293.91681 | 11.3261 12.3454 | −0.008 | 0.0043 |
| Our DFT code | r2scan+rvv10 | 500 | Li2Ag6O4 | 13.713 | 32 | −48293.91685 | 11.1899 12.4440 | −0.008 | 0.0050 |
| Our DFT code | r2scan+rvv10 | 500 | Li8Ag24O16 | 13.950 | 8 | −193173.05435 | 10.7989 12.0420 | −0.381 | 1.6001 |
| Our DFT code | r2scan+rvv10 | 500 | Li8Ag24O16 | 13.950 | 8 | −193173.63500 | 10.8148 12.0381 | −0.697 | 1.6669 |
| Our DFT code | r2scan+rvv10 | 500 | Li8Ag24O16 | 13.950 | 8 | −193173.49313 | 10.8606 12.0246 | −0.312 | 1.9001 |
| Our DFT code | r2scan+rvv10 | 500 | Li8Ag24O16 | 13.950 | 8 | −193173.73436 | 10.7942 11.9980 | −0.944 | 1.5709 |
| Our DFT code | r2scan+rvv10 | 500 | Li8Ag24O16 | 13.950 | 8 | −193173.19247 | 10.8205 11.9385 | −1.028 | 2.7901 |
| Our DFT code | r2scan+rvv10 | 500 | Li8Ag24O16 | 13.950 | 8 | −193173.52938 | 10.8656 11.9879 | −0.810 | 2.0821 |
| Our DFT code | r2scan+rvv10 | 500 | Li8Ag24O16 | 13.950 | 8 | −193172.96307 | 10.8206 12.0136 | −0.133 | 2.2377 |
| Our DFT code | r2scan+rvv10 | 500 | Li8Ag24O16 | 13.950 | 8 | −193173.78988 | 10.8050 11.9509 | −1.244 | 2.0671 |
| Our DFT code | r2scan+rvv10 | 500 | Li8Ag24O16 | 13.950 | 8 | −193173.63786 | 10.9090 12.0910 | 0.118 | 2.1340 |
| Our DFT code | r2scan+rvv10 | 500 | Li8Ag24O16 | 13.950 | 8 | −193173.89455 | 10.9017 12.0523 | −0.468 | 1.6522 |
| Our DFT code | r2scan+rvv10 | 500 | Li8Ag24O16 | 13.950 | 8 | −193173.55008 | 10.8671 12.0165 | −0.616 | 2.1744 |
| Our DFT code | r2scan+rvv10 | 500 | Li8Ag24O16 | 13.950 | 8 | −193172.96042 | 10.8881 12.0329 | 0.184 | 3.3971 |
